# Phonons of HfF4 in DFT: HfMo3F22

Calculated with VASP (r²SCAN+rVV10) and phonopy.

## The displacements

| Run | Atom | Displacement (Å) | Energy above the undisplaced cell (meV) | Restoring force over displacement (eV/Å²) | Electronic steps |
| --- | --- | --- | --- | --- | --- |
| 1 | F 1 | 0.0143 0.0000 0.0140 | 2.70 | 12.256 | 11 |
| 2 | F 1 | 0.0000 0.0143 0.0140 | 1.99 | 8.836 | 11 |
| 3 | F 3 | 0.0143 0.0000 0.0140 | 2.49 | 11.430 | 11 |
| 4 | F 3 | 0.0000 0.0143 0.0140 | 1.15 | 5.185 | 11 |
| 5 | F 3 | 0.0000 −0.0143 0.0140 | 1.68 | 7.040 | 11 |
| 6 | F 5 | 0.0143 0.0000 0.0140 | 2.41 | 10.305 | 11 |
| 7 | F 5 | 0.0000 0.0143 0.0140 | 1.39 | 5.565 | 11 |
| 8 | F 5 | 0.0000 −0.0143 0.0140 | 1.66 | 6.547 | 11 |
| 9 | F 13 | 0.0143 0.0000 0.0140 | 2.14 | 9.902 | 11 |
| 10 | F 13 | 0.0000 0.0143 0.0140 | 1.88 | 8.555 | 11 |
| 11 | F 17 | 0.0143 0.0000 0.0140 | 1.91 | 8.402 | 11 |
| 12 | F 17 | 0.0000 0.0143 0.0140 | 3.01 | 13.916 | 11 |
| 13 | F 37 | 0.0143 0.0000 0.0140 | 2.72 | 12.520 | 11 |
| 14 | F 37 | 0.0000 0.0143 0.0140 | 2.40 | 11.076 | 11 |
| 15 | Hf 65 | 0.0143 0.0000 0.0140 | 6.14 | 29.427 | 11 |
| 16 | Hf 65 | 0.0000 0.0143 0.0140 | 5.91 | 28.655 | 11 |
| 17 | Hf 65 | 0.0000 −0.0143 0.0140 | 5.72 | 27.149 | 11 |
| 18 | F 1 | −0.0143 0.0000 −0.0140 | 2.83 | 13.159 | 11 |
| 19 | F 1 | 0.0000 −0.0143 −0.0140 | 2.02 | 8.955 | 11 |
| 20 | F 3 | −0.0143 0.0000 −0.0140 | 2.44 | 10.963 | 11 |
| 21 | F 3 | 0.0000 −0.0143 −0.0140 | 1.35 | 5.077 | 11 |
| 22 | F 3 | 0.0000 0.0143 −0.0140 | 1.57 | 6.964 | 11 |
| 23 | F 5 | −0.0143 0.0000 −0.0140 | 2.25 | 10.746 | 11 |
| 24 | F 5 | 0.0000 −0.0143 −0.0140 | 1.32 | 5.744 | 11 |
| 25 | F 5 | 0.0000 0.0143 −0.0140 | 1.40 | 6.495 | 11 |
| 26 | F 13 | −0.0143 0.0000 −0.0140 | 2.31 | 10.150 | 11 |
| 27 | F 13 | 0.0000 −0.0143 −0.0140 | 2.06 | 8.899 | 11 |
| 28 | F 17 | −0.0143 0.0000 −0.0140 | 1.92 | 8.507 | 11 |
| 29 | F 17 | 0.0000 −0.0143 −0.0140 | 2.82 | 13.005 | 11 |
| 30 | F 37 | −0.0143 0.0000 −0.0140 | 2.75 | 12.579 | 8 |
| 31 | F 37 | 0.0000 −0.0143 −0.0140 | 2.45 | 10.928 | 11 |
| 32 | Hf 65 | −0.0143 0.0000 −0.0140 | 6.08 | 29.426 | 11 |
| 33 | Hf 65 | 0.0000 −0.0143 −0.0140 | 6.00 | 28.642 | 11 |
| 34 | Hf 65 | 0.0000 0.0143 −0.0140 | 5.60 | 27.269 | 11 |

## The run that the report quotes

```
DAV:   5    -0.127106106753E+04    0.79834E-03   -0.17231E-02  1128   0.465E-01    0.157E+00
DAV:   6    -0.127106088347E+04    0.18406E-03   -0.11063E-03  1216   0.133E-01    0.354E-01
DAV:   7    -0.127106080994E+04    0.73527E-04   -0.53689E-05  1200   0.349E-02    0.270E-01
DAV:   8    -0.127106081521E+04   -0.52742E-05   -0.10877E-05   792   0.207E-02    0.656E-02
DAV:   9    -0.127106080823E+04    0.69794E-05   -0.28293E-06   624   0.587E-03    0.396E-02
DAV:  10    -0.127106081198E+04   -0.37453E-05   -0.85683E-07   584   0.583E-03    0.196E-03
DAV:  11    -0.127106081267E+04   -0.69333E-06   -0.27553E-07   560   0.264E-03
   1 F= -.12710608E+04 E0= -.12710608E+04  d E =-.103973E-39
```

```
  FREE ENERGIE OF THE ION-ELECTRON SYSTEM (eV)
  ---------------------------------------------------
  free  energy   TOTEN  =     -1271.06081267 eV

  energy  without entropy=    -1271.06081267  energy(sigma->0) =    -1271.06081267
 POSITION                                       TOTAL-FORCE (eV/Angst)
 -----------------------------------------------------------------------------------
      2.57830     -2.27541     11.45676         0.000952      0.000109      0.017614
      2.57830      5.54342     11.45676        -0.006418     -0.000102     -0.010709
      4.37709      2.25655     16.73734         0.003200      0.005870      0.004269
      4.37709      2.25655      9.09950         0.010128      0.012595      0.004461
      7.33713     -1.58434     13.66818        -0.013923      0.005209     -0.012875
      7.33713      6.23450     13.66818         0.017498      0.000653     -0.009199
      3.44174     -2.25655     13.81402         0.012527     -0.002394     -0.001282
      3.44174     -2.25655      6.17618        -0.016522     -0.010648     -0.014833
      1.58434     -0.48171     13.06426         0.000355      0.001093      0.008538
      1.58434     -0.48171      5.42642        -0.008751     -0.004636      0.001238
      5.56229     -3.44174      9.99510         0.011276     -0.012062      0.028577
      5.56229      4.37709      9.99510        -0.004256     -0.006413     -0.003619
      3.90942     -0.00000     17.56991        -0.002502     -0.000051      0.003379
      3.90942     -0.00000      9.93207         0.034008     -0.012338      0.011434
      6.23450      0.48171     17.48710         0.002580      0.007062     -0.007289
      6.23450      0.48171      9.84926         0.033119     -0.002376      0.021461
      2.62162      0.29165     15.27568        -0.000120     -0.006447      0.001465
      2.62162      0.29165      7.63784        -0.008276      0.007969     -0.006221
      7.33713     -1.58434      9.24534         0.123202      0.003811      0.004535
      7.33713     -1.58434     16.88318        -0.013757      0.005478      0.003413
      0.00000     -3.90942      9.16254        -0.012607     -0.012022     -0.005455
      0.00000      3.90942      9.16254         0.000513      0.015583     -0.002181
      0.48171     -6.23450      9.24534        -0.006700     -0.008207      0.007181
      0.48171      1.58434      9.24534        -0.010298      0.003087      0.007487
      6.23450      0.48171     20.70210         0.008824      0.017832     -0.000687
      6.23450      0.48171     13.06426         0.000018     -0.015616     -0.000919
      0.00000      3.90942      6.11314         0.001048     -0.002637      0.005086
      0.00000     -3.90942      6.11314        -0.002906      0.000904      0.002283
      5.19722     -0.29165      7.63784         0.023171     -0.043010      0.054750
      5.19722     -0.29165     15.27568         0.000259      0.000212     -0.010296
      2.25655     -4.37709      9.99510         0.003896     -0.016738      0.000335
      2.25655      3.44174      9.99510         0.000394      0.017264     -0.000795
      1.58434     -0.48171      9.84926        -0.010764      0.005916     -0.002759
      1.58434     -0.48171      2.21142        -0.014527     -0.012210     -0.006215
      3.44174     -2.25655      9.09950         0.065786      0.026795      0.039574
      3.44174      5.56229      9.09950        -0.007810     -0.007560      0.002429
      6.39514      2.37184     15.27568         0.001983      0.000122      0.003271
      6.39514     -5.44700     15.27568         0.002550      0.004102      0.004457
      0.29165     -2.62162     11.45676        -0.004029     -0.001347      0.007786
      0.29165     -2.62162      3.81892        -0.018071      0.005656     -0.015894
      2.27541     -5.24054      7.63784        -0.001291     -0.004058     -0.000154
      2.27541      2.57830      7.63784        -0.001814      0.006508     -0.001067
      7.52719      2.62162     19.09460         0.002875      0.004127     -0.003039
      7.52719      2.62162     11.45676         0.001915     -0.004156     -0.003154
      5.44700     -1.42369     11.45676         0.021328      0.000512      0.097604
      5.44700     -1.42369     19.09460        -0.002527      0.000975     -0.020106
      0.48171      1.58434      6.03034        -0.004986     -0.003095     -0.007689
      0.48171      1.58434     13.66818         0.002032     -0.001659     -0.005895
      1.42369     -2.37184      7.63784        -0.010612     -0.004011     -0.016600
      1.42369      5.44700      7.63784        -0.004364      0.000526      0.017075
      5.56229     -3.44174     12.91842        -0.008930      0.016869     -0.005947
      5.56229      4.37709     12.91842        -0.000860     -0.018000     -0.004355
      5.54342      5.24054     15.27568         0.017090      0.024554      0.045877
      5.54342     -2.57830     15.27568        -0.000802      0.002242     -0.009907
      3.90942     -0.00000      5.34362        -0.009125      0.009295     -0.011738
      3.90942      0.00000     12.98146         0.012508     -0.011926     -0.008966
      2.25655     -4.37709     12.91842         0.005983      0.002966      0.002259
      2.25655      3.44174     12.91842         0.003481      0.000516      0.000136
      2.37184      1.42369      3.81892         0.000510     -0.002515     -0.005828
      2.37184      1.42369     11.45676         0.001044      0.001980      0.008985
      4.37709     -5.56229     13.81402         0.002919      0.011421     -0.004576
      4.37709      2.25655     13.81402        -0.000854      0.001689     -0.003292
      5.24054     -5.54342     11.45676         0.000588      0.003957     -0.004080
      5.24054      2.27541     11.45676         0.001921     -0.005704     -0.004037
      5.33767     -1.42753      9.41037        -0.428279      0.022954     -0.405197
      5.32336     -1.42753     17.03423         0.012093      0.004170      0.018423
      2.49548      1.42753      5.87929         0.016835     -0.018732      0.017678
      2.49548      1.42753     13.51713        -0.006467      0.005851     -0.003725
      5.32336     -1.42753     13.51713        -0.012347      0.004274      0.088612
      5.32336      6.39131     13.51713        -0.018820      0.008636      0.109282
      1.42753     -2.49548      9.69821         0.077882      0.022251     -0.024384
      1.42753      5.32336      9.69821         0.071650     -0.034604      0.004099
      2.49548     -6.39131      9.39639         0.012355      0.021224      0.001292
      2.49548      1.42753      9.39639         0.029564     -0.055355     -0.008566
      6.39131      2.49548     17.33605         0.003938     -0.036471     -0.009727
      6.39131      2.49548      9.69821        -0.000623      0.050065     -0.011862
      6.39131     -5.32336     13.21531         0.000581     -0.030688      0.010660
      6.39131      2.49548     13.21531         0.001868      0.032765      0.009911
      1.42753     -2.49548     13.21531        -0.019291     -0.000965     -0.022552
      1.42753     -2.49548      5.57747         0.035984      0.001104      0.040754
 -----------------------------------------------------------------------------------
    total drift:                                0.000169     -0.000045      0.000528
```

## Frequencies at the wave vectors that the supercell holds, in THz

(0.500, 0.500, 0.500): 2.82 2.82 3.27 3.27 3.49 3.49 3.54 3.54 3.59 3.59 3.73 3.73 3.75 3.75 4.11 4.11 4.21 4.21 4.25 4.25 4.58 4.58 4.78 4.78 4.96 4.96 5.03 5.03 5.16 5.16 5.29 5.29 5.45 5.45 5.48 5.48 5.89 5.89 6.02 6.02 6.22 6.22 6.59 6.59 7.08 7.08 7.14 7.14 7.52 7.52 7.80 7.80 7.95 7.95 8.19 8.19 8.65 8.65 8.79 8.79 9.08 9.08 9.08 9.08 9.59 9.59 9.62 9.62 9.76 9.76 9.77 9.77 10.06 10.06 10.72 10.72 11.31 11.31 11.54 11.54 12.02 12.02 12.17 12.17 12.56 12.56 12.56 12.56 13.00 13.00 13.13 13.13 13.34 13.34 13.39 13.39 13.58 13.58 14.25 14.25 14.31 14.31 14.65 14.65 15.10 15.10 15.10 15.10 15.41 15.41 15.46 15.46 18.48 18.48 19.19 19.19 19.28 19.28 20.07 20.07
